# Thermal expansion and heat capacity: Li4Fe2SnBr14, polymorph S271

The nominal charges in Li4Fe2SnBr14 are Li +1, Fe +3, Sn +4 and Br -1.

Thermal expansion and heat capacity of polymorph S271, from harmonic phonons in the learned potential
| At 300 K | Value | Error bar | The bar covers |
| --- | --- | --- | --- |
| Volume expansion, first order (10⁻⁶/K) | 127.5 | ±12.9 | supercell, mesh and strain; the two theories; the potential against DFT |
| Volume expansion, quasi-harmonic over volume (10⁻⁶/K) | 138.5 | ±13.0 | the two theories; the fit's range; the potential against DFT |
| Grüneisen parameter, αBV/Cv | 0.99 | ±0.10 | supercell, mesh and strain; the two theories; the potential against DFT |
| Cp (J/(K mol of atoms)) | 24.78 | ±0.21 | supercell, mesh and strain; the expansion's bar |
| Vibrational entropy (J/(K mol of atoms)) | 41.64 | ±0.25 | supercell, mesh and strain; the potential against DFT |
| Static bulk modulus (GPa) | 11.1 | ±0.2 | supercell, mesh and strain; the potential against DFT |
| Bulk modulus, quasi-harmonic over volume (GPa) | 9.0 | ±0.3 | the fit's range; the potential against DFT |
| Cp (J/(g K)) | 0.378 | ±0.003 | supercell, mesh and strain; the expansion's bar |
| Debye temperature of the hot limit, from the mean square frequency (K) | 303 | not calculated | nothing |

Linear expansion of S271 at 300 K, to first order (10⁻⁶/K)
| Run | Along a | Along b | Along c | Least principal value | Middle | Greatest |
| --- | --- | --- | --- | --- | --- | --- |
| Main | 48.3 | 49.1 | 38.9 | 19.4 | 28.7 | 79.3 |
| Repeated with other settings | 48.8 | 57.0 | 33.2 | 18.7 | 24.2 | 88.8 |

Against temperature
| T (K) | Volume expansion, first order (10⁻⁶/K) | Volume expansion, quasi-harmonic over volume (10⁻⁶/K) | Cp, first order (J/(g K)) | Bulk modulus, quasi-harmonic over volume (GPa) |
| --- | --- | --- | --- | --- |
| 100 | 106.2 | 107.8 | 0.276 | 10.3 |
| 200 | 123.1 | 129.4 | 0.352 | 9.7 |
| 300 | 127.5 | 138.5 | 0.378 | 9.0 |
| 400 | 129.1 | 144.8 | 0.392 | 8.5 |

Sources of the error bar on the first-order volume expansion of S271, added in quadrature
| Source | Arithmetic | Change (10⁻⁶/K) |
| --- | --- | --- |
| supercell, mesh and strain | 131.72 − 127.45 | 4.27 |
| the two theories | 138.47 − 127.45 | 11.02 |
| the potential against DFT | 127.45 × (1.02²/1.00 − 1) | 5.15 |

Limits and warnings
No bar covers anharmonicity beyond the quasi-harmonic level or the functional's error. The test against DFT enters only as overall ratios of the forces in a fixed cell, and strains nothing, so the potential's error can be far over these bars, most of all in the bulk modulus.
For these phonons DFT's structure of S271 was relaxed afresh in the learned potential, which changed it by −2.1% in volume and up to 0.41 Å in an atom's place. The phonons are those of the result, which can differ from the search's structure too.
With the force constants interpolated between the supercell's own wave vectors, S271 has imaginary modes down to 0.28i THz, which are left out of any sum that meets them. At q = (0, 1/2, 1/2) in the conventional cell's reciprocal axes, interpolation gives 0.27i THz, and a supercell that holds that wave vector gives 0.18 THz. So that mode is an artefact of the interpolation.
The potential has no spins, so magnetic order, its heat capacity and its coupling to the lattice are left out.
In S271 51% of the rms force at 600 K isn't harmonic, so its values at that temperature and above are rough.
For Li in S271 63% of the rms force isn't harmonic at 300 K, so that element's motion is rough from there.
No separate long-range electric term is added to the phonons, so the splitting of longitudinal from transverse optical modes is missing at Γ and rough near it.
Values above room temperature assume that the phase survives.

Wall time and hardware
The relaxation and the phonons at rest, under strain and at each volume, with their tests, in the learned potential, for S271 (21 atoms in the cell): 23 s on one H100 and 20 CPU cores, both shared with up to five other calculations.
